# Tests for magnetic moments: CaTi2V4O15

The nominal charges in CaTi2V4O15 are Ca +2, Ti +4, V +5 and O -2.

Our DFT code, spin-polarised r²SCAN, polymorph F1 (state F1-1), seeded moments: parallel (some lines and columns)
Crystal: 44 atoms, lattice volume = 556.953 Å³
Starting moments: Σ|m| = 44 μB on 44 of 44 sites
SCF iter   1: F=-54088.302124 eV  dr2=3.01e1  M=0.000 μB ∫|m|=6.913 μB
SCF iter   2: F=-54097.518267 eV  dr2=1.22e1  M=0.000 μB ∫|m|=5.353 μB
SCF iter  12: F=-54101.105186 eV  dr2=1.04e-4  M=0.000 μB ∫|m|=0.097 μB
SCF iter  23: F=-54101.105430 eV  dr2=1.37e-10  M=0.000 μB ∫|m|=0.000 μB
SCF converged after 23 iterations
Magnetization: 0.0000 μB (176.0000 up, 176.0000 down)
Absolute magnetization: 0.0001 μB (∫|ρ↑−ρ↓|, with the PAW one-centre terms)
E sigma→0 (E₀):  -54101.105430 eV

Our DFT code, spin-polarised r²SCAN, polymorph F1 (state F1-1), seeded moments: opposed 1 (some lines and columns)
Crystal: 44 atoms, lattice volume = 556.953 Å³
Starting moments: Σ|m| = 44 μB on 44 of 44 sites
SCF iter   1: F=-54086.548201 eV  dr2=2.94e1  M=0.000 μB ∫|m|=12.254 μB
SCF iter   2: F=-54095.889236 eV  dr2=1.24e1  M=0.000 μB ∫|m|=10.130 μB
SCF iter  13: F=-54101.105130 eV  dr2=4.67e-5  M=0.000 μB ∫|m|=0.112 μB
SCF iter  25: F=-54101.105430 eV  dr2=4.27e-11  M=0.000 μB ∫|m|=0.000 μB
SCF converged after 25 iterations
Magnetization: 0.0000 μB (176.0000 up, 176.0000 down)
Absolute magnetization: 0.0001 μB (∫|ρ↑−ρ↓|, with the PAW one-centre terms)
E sigma→0 (E₀):  -54101.105430 eV

Our DFT code, spin-polarised r²SCAN, polymorph F1 (state F1-1), seeded moments: opposed 2 (some lines and columns)
Crystal: 44 atoms, lattice volume = 556.953 Å³
Starting moments: Σ|m| = 44 μB on 44 of 44 sites
SCF iter   1: F=-54086.692675 eV  dr2=2.98e1  M=0.000 μB ∫|m|=10.142 μB
SCF iter   2: F=-54096.229291 eV  dr2=1.24e1  M=0.000 μB ∫|m|=8.232 μB
SCF iter  13: F=-54101.105140 eV  dr2=6.64e-5  M=0.000 μB ∫|m|=0.113 μB
SCF iter  25: F=-54101.105430 eV  dr2=2.87e-11  M=0.000 μB ∫|m|=0.000 μB
SCF converged after 25 iterations
Magnetization: 0.0000 μB (176.0000 up, 176.0000 down)
Absolute magnetization: 0.0000 μB (∫|ρ↑−ρ↓|, with the PAW one-centre terms)
E sigma→0 (E₀):  -54101.105430 eV

Our DFT code, spin-polarised r²SCAN, polymorph F2 (state F2-1), seeded moments: parallel (some lines and columns)
Crystal: 44 atoms, lattice volume = 540.317 Å³
Starting moments: Σ|m| = 44 μB on 44 of 44 sites
SCF iter   1: F=-54088.282161 eV  dr2=2.92e1  M=0.000 μB ∫|m|=6.908 μB
SCF iter   2: F=-54097.307987 eV  dr2=1.19e1  M=0.000 μB ∫|m|=5.338 μB
SCF iter  13: F=-54100.782510 eV  dr2=2.73e-5  M=0.000 μB ∫|m|=0.063 μB
SCF iter  24: F=-54100.782604 eV  dr2=2.13e-11  M=0.000 μB ∫|m|=0.000 μB
SCF converged after 24 iterations
Magnetization: 0.0000 μB (176.0000 up, 176.0000 down)
Absolute magnetization: 0.0001 μB (∫|ρ↑−ρ↓|, with the PAW one-centre terms)
E sigma→0 (E₀):  -54100.782604 eV

Our DFT code, spin-polarised r²SCAN, polymorph F2 (state F2-1), seeded moments: opposed 1 (some lines and columns)
Crystal: 44 atoms, lattice volume = 540.317 Å³
Starting moments: Σ|m| = 44 μB on 44 of 44 sites
SCF iter   1: F=-54086.522678 eV  dr2=2.85e1  M=0.000 μB ∫|m|=12.140 μB
SCF iter   2: F=-54095.681065 eV  dr2=1.21e1  M=0.000 μB ∫|m|=10.003 μB
SCF iter  13: F=-54100.782308 eV  dr2=5.51e-5  M=0.000 μB ∫|m|=0.105 μB
SCF iter  25: F=-54100.782604 eV  dr2=3.54e-11  M=0.000 μB ∫|m|=0.000 μB
SCF converged after 25 iterations
Magnetization: 0.0000 μB (176.0000 up, 176.0000 down)
Absolute magnetization: 0.0001 μB (∫|ρ↑−ρ↓|, with the PAW one-centre terms)
E sigma→0 (E₀):  -54100.782604 eV

Our DFT code, spin-polarised r²SCAN, polymorph F2 (state F2-1), seeded moments: opposed 2 (some lines and columns)
Crystal: 44 atoms, lattice volume = 540.317 Å³
Starting moments: Σ|m| = 44 μB on 44 of 44 sites
SCF iter   1: F=-54086.258044 eV  dr2=2.92e1  M=0.000 μB ∫|m|=11.075 μB
SCF iter   2: F=-54095.919584 eV  dr2=1.21e1  M=0.000 μB ∫|m|=8.940 μB
SCF iter  13: F=-54100.782285 eV  dr2=5.32e-5  M=0.000 μB ∫|m|=0.119 μB
SCF iter  25: F=-54100.782604 eV  dr2=2.86e-11  M=0.000 μB ∫|m|=0.000 μB
SCF converged after 25 iterations
Magnetization: 0.0000 μB (176.0000 up, 176.0000 down)
Absolute magnetization: 0.0001 μB (∫|ρ↑−ρ↓|, with the PAW one-centre terms)
E sigma→0 (E₀):  -54100.782604 eV

Our DFT code, spin-polarised r²SCAN, polymorph F3 (state F3-1), seeded moments: parallel (some lines and columns)
Crystal: 44 atoms, lattice volume = 514.000 Å³
Starting moments: Σ|m| = 44 μB on 44 of 44 sites
SCF iter   1: F=-54084.343467 eV  dr2=3.37e1  M=0.000 μB ∫|m|=6.921 μB
SCF iter   2: F=-54096.558994 eV  dr2=1.29e1  M=0.000 μB ∫|m|=5.300 μB
SCF iter  13: F=-54100.772608 eV  dr2=1.36e-5  M=0.000 μB ∫|m|=0.070 μB
SCF iter  25: F=-54100.772713 eV  dr2=1.79e-11  M=0.000 μB ∫|m|=0.000 μB
SCF converged after 25 iterations
Magnetization: 0.0000 μB (176.0000 up, 176.0000 down)
Absolute magnetization: 0.0001 μB (∫|ρ↑−ρ↓|, with the PAW one-centre terms)
E sigma→0 (E₀):  -54100.772713 eV

Our DFT code, spin-polarised r²SCAN, polymorph F3 (state F3-1), seeded moments: opposed 1 (some lines and columns)
Crystal: 44 atoms, lattice volume = 514.000 Å³
Starting moments: Σ|m| = 44 μB on 44 of 44 sites
SCF iter   1: F=-54080.684564 eV  dr2=3.50e1  M=0.000 μB ∫|m|=13.505 μB
SCF iter   2: F=-54094.446400 eV  dr2=1.36e1  M=0.000 μB ∫|m|=10.777 μB
SCF iter  13: F=-54100.771305 eV  dr2=9.61e-4  M=0.000 μB ∫|m|=0.178 μB
SCF iter  25: F=-54100.772713 eV  dr2=1.71e-11  M=0.000 μB ∫|m|=0.000 μB
SCF converged after 25 iterations
Magnetization: 0.0000 μB (176.0000 up, 176.0000 down)
Absolute magnetization: 0.0001 μB (∫|ρ↑−ρ↓|, with the PAW one-centre terms)
E sigma→0 (E₀):  -54100.772713 eV

Our DFT code, spin-polarised r²SCAN, polymorph F3 (state F3-1), seeded moments: opposed 2 (some lines and columns)
Crystal: 44 atoms, lattice volume = 514.000 Å³
Starting moments: Σ|m| = 44 μB on 44 of 44 sites
SCF iter   1: F=-54082.165991 eV  dr2=3.36e1  M=0.000 μB ∫|m|=11.274 μB
SCF iter   2: F=-54094.789839 eV  dr2=1.34e1  M=0.000 μB ∫|m|=9.065 μB
SCF iter  13: F=-54100.772408 eV  dr2=6.51e-5  M=0.000 μB ∫|m|=0.108 μB
SCF iter  25: F=-54100.772713 eV  dr2=1.41e-11  M=0.000 μB ∫|m|=0.000 μB
SCF converged after 25 iterations
Magnetization: 0.0000 μB (176.0000 up, 176.0000 down)
Absolute magnetization: 0.0001 μB (∫|ρ↑−ρ↓|, with the PAW one-centre terms)
E sigma→0 (E₀):  -54100.772713 eV

Our DFT code, spin-polarised r²SCAN, polymorph S119, seeded moments: parallel (some lines and columns)
Crystal: 22 atoms, lattice volume = 318.542 Å³
Starting moments: Σ|m| = 22 μB on 22 of 22 sites
SCF iter   1: F=-27033.438110 eV  dr2=2.80e1  M=0.503 μB ∫|m|=3.503 μB
SCF iter   2: F=-27045.056504 eV  dr2=1.20e1  M=0.000 μB ∫|m|=2.721 μB
SCF iter  13: F=-27050.261484 eV  dr2=1.93e-5  M=0.000 μB ∫|m|=0.035 μB
SCF iter  24: F=-27050.261542 eV  dr2=1.15e-11  M=0.000 μB ∫|m|=0.000 μB
SCF converged after 24 iterations
Magnetization: 0.0000 μB (88.0000 up, 88.0000 down)
Absolute magnetization: 0.0000 μB (∫|ρ↑−ρ↓|, with the PAW one-centre terms)
E sigma→0 (E₀):  -27050.261542 eV

Our DFT code, spin-polarised r²SCAN, polymorph S119, seeded moments: opposed 1 (some lines and columns)
Crystal: 22 atoms, lattice volume = 318.542 Å³
Starting moments: Σ|m| = 22 μB on 22 of 22 sites
SCF iter   1: F=-27034.331115 eV  dr2=2.63e1  M=-0.000 μB ∫|m|=7.484 μB
SCF iter   2: F=-27045.384228 eV  dr2=9.97e0  M=0.000 μB ∫|m|=5.891 μB
SCF iter  14: F=-27050.261386 eV  dr2=2.10e-5  M=0.000 μB ∫|m|=0.053 μB
SCF iter  26: F=-27050.261542 eV  dr2=1.44e-11  M=0.000 μB ∫|m|=0.000 μB
SCF converged after 26 iterations
Magnetization: 0.0000 μB (88.0000 up, 88.0000 down)
Absolute magnetization: 0.0000 μB (∫|ρ↑−ρ↓|, with the PAW one-centre terms)
E sigma→0 (E₀):  -27050.261542 eV

Our DFT code, spin-polarised r²SCAN, polymorph S119, seeded moments: opposed 2 (some lines and columns)
Crystal: 22 atoms, lattice volume = 318.542 Å³
Starting moments: Σ|m| = 22 μB on 22 of 22 sites
SCF iter   1: F=-27035.638438 eV  dr2=2.52e1  M=-0.000 μB ∫|m|=5.394 μB
SCF iter   2: F=-27045.751721 eV  dr2=9.75e0  M=0.000 μB ∫|m|=4.290 μB
SCF iter  13: F=-27050.261310 eV  dr2=6.10e-5  M=0.000 μB ∫|m|=0.054 μB
SCF iter  24: F=-27050.261542 eV  dr2=1.03e-10  M=0.000 μB ∫|m|=0.000 μB
SCF converged after 24 iterations
Magnetization: 0.0000 μB (88.0000 up, 88.0000 down)
Absolute magnetization: 0.0000 μB (∫|ρ↑−ρ↓|, with the PAW one-centre terms)
E sigma→0 (E₀):  -27050.261542 eV

Our DFT code, spin-polarised r²SCAN, polymorph S24 (state S23), seeded moments: parallel (some lines and columns)
Crystal: 22 atoms, lattice volume = 285.365 Å³
Starting moments: Σ|m| = 22 μB on 22 of 22 sites
SCF iter   1: F=-27041.032647 eV  dr2=1.91e1  M=0.000 μB ∫|m|=3.506 μB
SCF iter   2: F=-27047.536435 eV  dr2=7.80e0  M=0.000 μB ∫|m|=2.693 μB
SCF iter  13: F=-27050.322326 eV  dr2=1.12e-5  M=0.000 μB ∫|m|=0.032 μB
SCF iter  24: F=-27050.322374 eV  dr2=1.37e-11  M=0.000 μB ∫|m|=0.000 μB
SCF converged after 24 iterations
Magnetization: 0.0000 μB (88.0000 up, 88.0000 down)
Absolute magnetization: 0.0000 μB (∫|ρ↑−ρ↓|, with the PAW one-centre terms)
E sigma→0 (E₀):  -27050.322374 eV

Our DFT code, spin-polarised r²SCAN, polymorph S24 (state S23), seeded moments: opposed 1 (some lines and columns)
Crystal: 22 atoms, lattice volume = 285.365 Å³
Starting moments: Σ|m| = 22 μB on 22 of 22 sites
SCF iter   1: F=-27039.202115 eV  dr2=1.98e1  M=0.000 μB ∫|m|=7.383 μB
SCF iter   2: F=-27046.565601 eV  dr2=8.07e0  M=0.000 μB ∫|m|=5.936 μB
SCF iter  14: F=-27050.322225 eV  dr2=1.86e-5  M=0.000 μB ∫|m|=0.051 μB
SCF iter  26: F=-27050.322374 eV  dr2=1.97e-11  M=0.000 μB ∫|m|=0.000 μB
SCF converged after 26 iterations
Magnetization: 0.0000 μB (88.0000 up, 88.0000 down)
Absolute magnetization: 0.0000 μB (∫|ρ↑−ρ↓|, with the PAW one-centre terms)
E sigma→0 (E₀):  -27050.322374 eV

Our DFT code, spin-polarised r²SCAN, polymorph S24 (state S23), seeded moments: opposed 2 (some lines and columns)
Crystal: 22 atoms, lattice volume = 285.365 Å³
Starting moments: Σ|m| = 22 μB on 22 of 22 sites
SCF iter   1: F=-27040.037784 eV  dr2=1.90e1  M=0.000 μB ∫|m|=5.215 μB
SCF iter   2: F=-27046.821780 eV  dr2=7.89e0  M=0.000 μB ∫|m|=4.208 μB
SCF iter  13: F=-27050.322258 eV  dr2=3.30e-5  M=0.000 μB ∫|m|=0.049 μB
SCF iter  25: F=-27050.322374 eV  dr2=6.47e-12  M=0.000 μB ∫|m|=0.000 μB
SCF converged after 25 iterations
Magnetization: 0.0000 μB (88.0000 up, 88.0000 down)
Absolute magnetization: 0.0000 μB (∫|ρ↑−ρ↓|, with the PAW one-centre terms)
E sigma→0 (E₀):  -27050.322374 eV

Our DFT code, spin-polarised r²SCAN, polymorph S26 (state S28), seeded moments: parallel (some lines and columns)
Crystal: 22 atoms, lattice volume = 284.360 Å³
Starting moments: Σ|m| = 22 μB on 22 of 22 sites
SCF iter   1: F=-27040.127535 eV  dr2=2.00e1  M=0.000 μB ∫|m|=3.478 μB
SCF iter   2: F=-27047.665577 eV  dr2=7.55e0  M=0.000 μB ∫|m|=2.676 μB
SCF iter  13: F=-27050.306075 eV  dr2=1.48e-5  M=0.000 μB ∫|m|=0.033 μB
SCF iter  25: F=-27050.306127 eV  dr2=1.39e-11  M=0.000 μB ∫|m|=0.000 μB
SCF converged after 25 iterations
Magnetization: 0.0000 μB (88.0000 up, 88.0000 down)
Absolute magnetization: 0.0000 μB (∫|ρ↑−ρ↓|, with the PAW one-centre terms)
E sigma→0 (E₀):  -27050.306127 eV

Our DFT code, spin-polarised r²SCAN, polymorph S26 (state S28), seeded moments: opposed 1 (some lines and columns)
Crystal: 22 atoms, lattice volume = 284.360 Å³
Starting moments: Σ|m| = 22 μB on 22 of 22 sites
SCF iter   1: F=-27038.202410 eV  dr2=2.08e1  M=0.000 μB ∫|m|=7.416 μB
SCF iter   2: F=-27046.630666 eV  dr2=7.86e0  M=0.000 μB ∫|m|=5.949 μB
SCF iter  14: F=-27050.305955 eV  dr2=4.05e-5  M=0.000 μB ∫|m|=0.053 μB
SCF iter  26: F=-27050.306127 eV  dr2=1.59e-11  M=0.000 μB ∫|m|=0.000 μB
SCF converged after 26 iterations
Magnetization: 0.0000 μB (88.0000 up, 88.0000 down)
Absolute magnetization: 0.0000 μB (∫|ρ↑−ρ↓|, with the PAW one-centre terms)
E sigma→0 (E₀):  -27050.306127 eV

Our DFT code, spin-polarised r²SCAN, polymorph S26 (state S28), seeded moments: opposed 2 (some lines and columns)
Crystal: 22 atoms, lattice volume = 284.360 Å³
Starting moments: Σ|m| = 22 μB on 22 of 22 sites
SCF iter   1: F=-27037.799840 eV  dr2=2.12e1  M=0.000 μB ∫|m|=6.185 μB
SCF iter   2: F=-27046.659222 eV  dr2=7.93e0  M=0.000 μB ∫|m|=4.757 μB
SCF iter  13: F=-27050.305908 eV  dr2=5.83e-5  M=0.000 μB ∫|m|=0.066 μB
SCF iter  25: F=-27050.306127 eV  dr2=1.10e-11  M=0.000 μB ∫|m|=0.000 μB
SCF converged after 25 iterations
Magnetization: 0.0000 μB (88.0000 up, 88.0000 down)
Absolute magnetization: 0.0000 μB (∫|ρ↑−ρ↓|, with the PAW one-centre terms)
E sigma→0 (E₀):  -27050.306127 eV

Our DFT code, spin-polarised r²SCAN, polymorph S30, seeded moments: parallel (some lines and columns)
Crystal: 44 atoms, lattice volume = 542.988 Å³
Starting moments: Σ|m| = 44 μB on 44 of 44 sites
SCF iter   1: F=-54089.613023 eV  dr2=2.74e1  M=0.000 μB ∫|m|=6.931 μB
SCF iter   2: F=-54097.334854 eV  dr2=1.16e1  M=0.000 μB ∫|m|=5.377 μB
SCF iter  13: F=-54100.533583 eV  dr2=3.12e-5  M=0.000 μB ∫|m|=0.066 μB
SCF iter  24: F=-54100.533690 eV  dr2=3.67e-11  M=0.000 μB ∫|m|=0.000 μB
SCF converged after 24 iterations
Magnetization: 0.0000 μB (176.0000 up, 176.0000 down)
Absolute magnetization: 0.0001 μB (∫|ρ↑−ρ↓|, with the PAW one-centre terms)
E sigma→0 (E₀):  -54100.533690 eV

Our DFT code, spin-polarised r²SCAN, polymorph S30, seeded moments: opposed 1 (some lines and columns)
Crystal: 44 atoms, lattice volume = 542.988 Å³
Starting moments: Σ|m| = 44 μB on 44 of 44 sites
SCF iter   1: F=-54087.551957 eV  dr2=2.70e1  M=0.000 μB ∫|m|=12.602 μB
SCF iter   2: F=-54095.641742 eV  dr2=1.18e1  M=0.000 μB ∫|m|=10.358 μB
SCF iter  13: F=-54100.533345 eV  dr2=7.17e-5  M=0.000 μB ∫|m|=0.118 μB
SCF iter  25: F=-54100.533690 eV  dr2=3.97e-11  M=0.000 μB ∫|m|=0.000 μB
SCF converged after 25 iterations
Magnetization: 0.0000 μB (176.0000 up, 176.0000 down)
Absolute magnetization: 0.0001 μB (∫|ρ↑−ρ↓|, with the PAW one-centre terms)
E sigma→0 (E₀):  -54100.533690 eV

Our DFT code, spin-polarised r²SCAN, polymorph S30, seeded moments: opposed 2 (some lines and columns)
Crystal: 44 atoms, lattice volume = 542.988 Å³
Starting moments: Σ|m| = 44 μB on 44 of 44 sites
SCF iter   1: F=-54087.951805 eV  dr2=2.68e1  M=0.000 μB ∫|m|=11.175 μB
SCF iter   2: F=-54095.897407 eV  dr2=1.18e1  M=0.000 μB ∫|m|=9.168 μB
SCF iter  13: F=-54100.533391 eV  dr2=6.16e-5  M=0.000 μB ∫|m|=0.112 μB
SCF iter  25: F=-54100.533690 eV  dr2=3.86e-11  M=0.000 μB ∫|m|=0.000 μB
SCF converged after 25 iterations
Magnetization: 0.0000 μB (176.0000 up, 176.0000 down)
Absolute magnetization: 0.0001 μB (∫|ρ↑−ρ↓|, with the PAW one-centre terms)
E sigma→0 (E₀):  -54100.533690 eV

Our DFT code, spin-polarised r²SCAN, polymorph S35, seeded moments: parallel (some lines and columns)
Crystal: 44 atoms, lattice volume = 539.419 Å³
Starting moments: Σ|m| = 44 μB on 44 of 44 sites
SCF iter   1: F=-54085.208518 eV  dr2=3.30e1  M=0.000 μB ∫|m|=6.891 μB
SCF iter   2: F=-54096.501422 eV  dr2=1.28e1  M=0.000 μB ∫|m|=5.327 μB
SCF iter  13: F=-54100.589816 eV  dr2=2.04e-5  M=0.000 μB ∫|m|=0.060 μB
SCF iter  24: F=-54100.589904 eV  dr2=4.24e-11  M=0.000 μB ∫|m|=0.000 μB
SCF converged after 24 iterations
Magnetization: 0.0000 μB (176.0000 up, 176.0000 down)
Absolute magnetization: 0.0001 μB (∫|ρ↑−ρ↓|, with the PAW one-centre terms)
E sigma→0 (E₀):  -54100.589904 eV

Our DFT code, spin-polarised r²SCAN, polymorph S35, seeded moments: opposed 1 (some lines and columns)
Crystal: 44 atoms, lattice volume = 539.419 Å³
Starting moments: Σ|m| = 44 μB on 44 of 44 sites
SCF iter   1: F=-54083.456032 eV  dr2=3.22e1  M=0.000 μB ∫|m|=13.045 μB
SCF iter   2: F=-54094.768886 eV  dr2=1.30e1  M=0.000 μB ∫|m|=10.853 μB
SCF iter  14: F=-54100.589715 eV  dr2=2.38e-5  M=0.000 μB ∫|m|=0.080 μB
SCF iter  26: F=-54100.589904 eV  dr2=5.22e-11  M=0.000 μB ∫|m|=0.000 μB
SCF converged after 26 iterations
Magnetization: 0.0000 μB (176.0000 up, 176.0000 down)
Absolute magnetization: 0.0000 μB (∫|ρ↑−ρ↓|, with the PAW one-centre terms)
E sigma→0 (E₀):  -54100.589904 eV

Our DFT code, spin-polarised r²SCAN, polymorph S35, seeded moments: opposed 2 (some lines and columns)
Crystal: 44 atoms, lattice volume = 539.419 Å³
Starting moments: Σ|m| = 44 μB on 44 of 44 sites
SCF iter   1: F=-54083.709305 eV  dr2=3.21e1  M=0.000 μB ∫|m|=11.635 μB
SCF iter   2: F=-54094.938082 eV  dr2=1.30e1  M=0.000 μB ∫|m|=9.554 μB
SCF iter  13: F=-54100.589588 eV  dr2=6.44e-5  M=0.000 μB ∫|m|=0.107 μB
SCF iter  25: F=-54100.589904 eV  dr2=2.23e-11  M=0.000 μB ∫|m|=0.000 μB
SCF converged after 25 iterations
Magnetization: 0.0000 μB (176.0000 up, 176.0000 down)
Absolute magnetization: 0.0001 μB (∫|ρ↑−ρ↓|, with the PAW one-centre terms)
E sigma→0 (E₀):  -54100.589904 eV

Our DFT code, spin-polarised r²SCAN, polymorph S40, seeded moments: parallel (some lines and columns)
Crystal: 44 atoms, lattice volume = 620.485 Å³
Starting moments: Σ|m| = 44 μB on 44 of 44 sites
SCF iter   1: F=-54087.560199 eV  dr2=3.39e1  M=0.000 μB ∫|m|=6.983 μB
SCF iter   2: F=-54096.799839 eV  dr2=1.50e1  M=0.000 μB ∫|m|=5.422 μB
SCF iter  12: F=-54101.756662 eV  dr2=7.54e-5  M=0.000 μB ∫|m|=0.058 μB
SCF iter  22: F=-54101.756777 eV  dr2=2.27e-10  M=0.000 μB ∫|m|=0.000 μB
SCF converged after 22 iterations
Magnetization: 0.0000 μB (176.0000 up, 176.0000 down)
Absolute magnetization: 0.0001 μB (∫|ρ↑−ρ↓|, with the PAW one-centre terms)
E sigma→0 (E₀):  -54101.756777 eV

Our DFT code, spin-polarised r²SCAN, polymorph S40, seeded moments: opposed 1 (some lines and columns)
Crystal: 44 atoms, lattice volume = 620.485 Å³
Starting moments: Σ|m| = 44 μB on 44 of 44 sites
SCF iter   1: F=-54084.841067 eV  dr2=3.41e1  M=0.000 μB ∫|m|=12.938 μB
SCF iter   2: F=-54095.068194 eV  dr2=1.53e1  M=0.000 μB ∫|m|=10.465 μB
SCF iter  13: F=-54101.756308 eV  dr2=3.97e-4  M=0.000 μB ∫|m|=0.085 μB
SCF iter  24: F=-54101.756777 eV  dr2=8.37e-11  M=0.000 μB ∫|m|=0.000 μB
SCF converged after 24 iterations
Magnetization: 0.0000 μB (176.0000 up, 176.0000 down)
Absolute magnetization: 0.0001 μB (∫|ρ↑−ρ↓|, with the PAW one-centre terms)
E sigma→0 (E₀):  -54101.756777 eV

Our DFT code, spin-polarised r²SCAN, polymorph S40, seeded moments: opposed 2 (some lines and columns)
Crystal: 44 atoms, lattice volume = 620.485 Å³
Starting moments: Σ|m| = 44 μB on 44 of 44 sites
SCF iter   1: F=-54085.357664 eV  dr2=3.38e1  M=0.000 μB ∫|m|=10.353 μB
SCF iter   2: F=-54095.371300 eV  dr2=1.53e1  M=0.000 μB ∫|m|=8.282 μB
SCF iter  12: F=-54101.756443 eV  dr2=2.72e-4  M=0.000 μB ∫|m|=0.083 μB
SCF iter  23: F=-54101.756777 eV  dr2=2.39e-10  M=0.000 μB ∫|m|=0.000 μB
SCF converged after 23 iterations
Magnetization: 0.0000 μB (176.0000 up, 176.0000 down)
Absolute magnetization: 0.0001 μB (∫|ρ↑−ρ↓|, with the PAW one-centre terms)
E sigma→0 (E₀):  -54101.756777 eV

Our DFT code, spin-polarised r²SCAN, polymorph S68, seeded moments: parallel (some lines and columns)
Crystal: 22 atoms, lattice volume = 311.223 Å³
Starting moments: Σ|m| = 22 μB on 22 of 22 sites
SCF iter   1: F=-27043.751431 eV  dr2=1.69e1  M=0.000 μB ∫|m|=3.508 μB
SCF iter   2: F=-27048.322033 eV  dr2=7.53e0  M=0.000 μB ∫|m|=2.712 μB
SCF iter  12: F=-27050.795726 eV  dr2=4.93e-5  M=0.000 μB ∫|m|=0.040 μB
SCF iter  22: F=-27050.795809 eV  dr2=1.99e-10  M=0.000 μB ∫|m|=0.000 μB
SCF converged after 22 iterations
Magnetization: 0.0000 μB (88.0000 up, 88.0000 down)
Absolute magnetization: 0.0000 μB (∫|ρ↑−ρ↓|, with the PAW one-centre terms)
E sigma→0 (E₀):  -27050.795809 eV

Our DFT code, spin-polarised r²SCAN, polymorph S68, seeded moments: opposed 1 (some lines and columns)
Crystal: 22 atoms, lattice volume = 311.223 Å³
Starting moments: Σ|m| = 22 μB on 22 of 22 sites
SCF iter   1: F=-27042.112314 eV  dr2=1.73e1  M=0.000 μB ∫|m|=6.857 μB
SCF iter   2: F=-27047.394998 eV  dr2=7.69e0  M=0.000 μB ∫|m|=5.541 μB
SCF iter  13: F=-27050.795532 eV  dr2=1.89e-4  M=0.000 μB ∫|m|=0.055 μB
SCF iter  24: F=-27050.795809 eV  dr2=5.60e-11  M=0.000 μB ∫|m|=0.000 μB
SCF converged after 24 iterations
Magnetization: 0.0000 μB (88.0000 up, 88.0000 down)
Absolute magnetization: 0.0000 μB (∫|ρ↑−ρ↓|, with the PAW one-centre terms)
E sigma→0 (E₀):  -27050.795809 eV

Our DFT code, spin-polarised r²SCAN, polymorph S68, seeded moments: opposed 2 (some lines and columns)
Crystal: 22 atoms, lattice volume = 311.223 Å³
Starting moments: Σ|m| = 22 μB on 22 of 22 sites
SCF iter   1: F=-27042.400118 eV  dr2=1.71e1  M=0.000 μB ∫|m|=5.329 μB
SCF iter   2: F=-27047.570528 eV  dr2=7.60e0  M=0.000 μB ∫|m|=4.227 μB
SCF iter  12: F=-27050.795658 eV  dr2=1.41e-4  M=0.000 μB ∫|m|=0.032 μB
SCF iter  23: F=-27050.795809 eV  dr2=6.59e-11  M=0.000 μB ∫|m|=0.000 μB
SCF converged after 23 iterations
Magnetization: 0.0000 μB (88.0000 up, 88.0000 down)
Absolute magnetization: 0.0000 μB (∫|ρ↑−ρ↓|, with the PAW one-centre terms)
E sigma→0 (E₀):  -27050.795809 eV
